# A pull to the peak of the stress for S1: Rb3Cu2SeBr3

Its self-consistent runs, the preliminary ones and those for corrections included. Energies and band edges depend on the cutoff and k-points, and different programs and functionals share no zero. A gap that is reported also takes in k-points off these meshes
| Program | Functional | Cutoff (eV) | Cell | Å³/atom | k-points | Energy (eV) | Band edges on its mesh (eV) | Pressure (GPa) | Largest force (eV/Å) |
| --- | --- | --- | --- | --- | --- | --- | --- | --- | --- |
| Our DFT code | r2scan+rvv10 | 500 | Rb12Cu8Se4Br12 | 32.805 | 8 | −147812.71737 | 4.4159 5.4840 | −0.000 | 0.0059 |
| Our DFT code | r2scan+rvv10 | 500 | Rb12Cu8Se4Br12 | 32.805 | 15 | −147812.72137 | 4.4563 5.4834 | −0.003 | 0.0063 |
| Our DFT code | r2scan+rvv10 | 500 | Rb12Cu8Se4Br12 | 32.948 | 9 | −147812.71315 | 4.4570 5.4482 | −0.085 | 0.0012 |
| Our DFT code | r2scan+rvv10 | 500 | Rb12Cu8Se4Br12 | 32.948 | 14 | −147812.71314 | 4.3906 5.4482 | −0.085 | 0.0020 |
| Our DFT code | r2scan+rvv10 | 500 | Rb12Cu8Se4Br12 | 33.341 | 9 | −147812.69740 | 4.3449 5.3423 | −0.279 | 0.0012 |
| Our DFT code | r2scan+rvv10 | 500 | Rb12Cu8Se4Br12 | 33.341 | 14 | −147812.69740 | 4.2829 5.3423 | −0.279 | 0.0014 |
| Our DFT code | r2scan+rvv10 | 500 | Rb12Cu8Se4Br12 | 33.200 | 9 | −147812.70602 | 4.3929 5.4213 | −0.220 | 0.0009 |
| Our DFT code | r2scan+rvv10 | 500 | Rb12Cu8Se4Br12 | 32.946 | 9 | −147812.70332 | 4.4325 5.4172 | −0.107 | 0.0008 |
| Our DFT code | r2scan+rvv10 | 500 | Rb12Cu8Se4Br12 | 32.946 | 14 | −147812.70326 | 4.3670 5.4173 | −0.107 | 0.0012 |
| Our DFT code | r2scan+rvv10 | 500 | Rb12Cu8Se4Br12 | 32.899 | 9 | −147812.71504 | 4.4774 5.4814 | −0.061 | 0.0019 |
| Our DFT code | r2scan+rvv10 | 500 | Rb12Cu8Se4Br12 | 33.155 | 9 | −147812.60792 | 4.4809 5.5027 | −0.218 | 0.0004 |
| Our DFT code | r2scan+rvv10 | 500 | Rb12Cu8Se4Br12 | 33.253 | 9 | −147812.60903 | 4.4507 5.4654 | −0.264 | 0.0020 |
| Our DFT code | r2scan+rvv10 | 500 | Rb12Cu8Se4Br12 | 33.672 | 9 | −147812.26853 | 4.4275 5.4803 | −0.491 | 0.0023 |
| Our DFT code | r2scan+rvv10 | 500 | Rb12Cu8Se4Br12 | 33.773 | 9 | −147812.27101 | 4.3952 5.4294 | −0.525 | 0.0002 |
| Our DFT code | r2scan+rvv10 | 500 | Rb12Cu8Se4Br12 | 34.241 | 9 | −147811.72543 | 4.3557 5.4244 | −0.726 | 0.0009 |
| Our DFT code | r2scan+rvv10 | 500 | Rb12Cu8Se4Br12 | 34.376 | 9 | −147811.72916 | 4.3138 5.3564 | −0.759 | 0.0007 |
| Our DFT code | r2scan+rvv10 | 500 | Rb12Cu8Se4Br12 | 34.937 | 9 | −147811.02804 | 4.2585 5.3163 | −0.984 | 0.0004 |
| Our DFT code | r2scan+rvv10 | 500 | Rb12Cu8Se4Br12 | 34.886 | 9 | −147811.03618 | 4.2742 5.2954 | −0.976 | 0.0010 |
| Our DFT code | r2scan+rvv10 | 500 | Rb12Cu8Se4Br12 | 34.646 | 9 | −147811.04137 | 4.3439 5.3376 | −0.944 | 0.0007 |
| Our DFT code | r2scan+rvv10 | 500 | Rb12Cu8Se4Br12 | 34.646 | 14 | −147811.04049 | 4.2642 5.3375 | −0.943 | 0.0008 |
| Our DFT code | r2scan+rvv10 | 500 | Rb12Cu8Se4Br12 | 34.245 | 9 | −147811.04581 | 4.4642 5.4356 | −0.888 | 0.0006 |
| Our DFT code | r2scan+rvv10 | 500 | Rb12Cu8Se4Br12 | 34.245 | 14 | −147811.04480 | 4.3825 5.4366 | −0.887 | 0.0009 |
| Our DFT code | r2scan+rvv10 | 500 | Rb12Cu8Se4Br12 | 33.892 | 9 | −147811.04796 | 4.5723 5.5326 | −0.838 | 0.0007 |
| Our DFT code | r2scan+rvv10 | 500 | Rb12Cu8Se4Br12 | 33.892 | 14 | −147811.04661 | 4.4888 5.5337 | −0.837 | 0.0010 |
| Our DFT code | r2scan+rvv10 | 500 | Rb12Cu8Se4Br12 | 33.733 | 9 | −147811.04844 | 4.6181 5.5748 | −0.817 | 0.0011 |
| Our DFT code | r2scan+rvv10 | 500 | Rb12Cu8Se4Br12 | 33.733 | 14 | −147811.04700 | 4.5362 5.5780 | −0.815 | 0.0011 |
| Our DFT code | r2scan+rvv10 | 500 | Rb12Cu8Se4Br12 | 33.005 | 9 | −147810.53346 | 4.8968 5.9104 | −1.084 | 0.0001 |
| Our DFT code | r2scan+rvv10 | 500 | Rb12Cu8Se4Br12 | 31.377 | 9 | −147811.01691 | 5.1187 5.6519 | −1.384 | 0.0007 |
| Our DFT code | r2scan+rvv10 | 500 | Rb12Cu8Se4Br12 | 31.377 | 14 | −147811.01779 | 5.1858 5.4216 | −1.391 | 0.0018 |
| Our DFT code | r2scan+rvv10 | 500 | Rb12Cu8Se4Br12 | 29.746 | 14 | −147811.64478 | 6.2182 6.6785 | −1.062 | 0.0007 |
| Our DFT code | r2scan+rvv10 | 500 | Rb12Cu8Se4Br12 | 28.001 | 14 | −147811.78397 | 6.9367 7.3881 | 0.172 | 0.0020 |
| Our DFT code | r2scan+rvv10 | 500 | Rb12Cu8Se4Br12 | 28.548 | 14 | −147811.82998 | 6.7252 7.1897 | −0.289 | 0.0016 |
| Our DFT code | r2scan+rvv10 | 500 | Rb12Cu8Se4Br12 | 28.475 | 14 | −147811.83227 | 6.7572 7.2240 | −0.230 | 0.0018 |
| Our DFT code | r2scan+rvv10 | 500 | Rb12Cu8Se4Br12 | 28.469 | 14 | −147811.83229 | 6.7604 7.2285 | −0.225 | 0.0006 |
| Our DFT code | r2scan+rvv10 | 500 | Rb12Cu8Se4Br12 | 34.065 | 9 | −147811.38561 | 4.4565 5.4517 | −0.736 | 0.0005 |
| Our DFT code | r2scan+rvv10 | 500 | Rb12Cu8Se4Br12 | 34.065 | 14 | −147811.38479 | 4.3758 5.4520 | −0.736 | 0.0020 |
| Our DFT code | r2scan+rvv10 | 500 | Rb12Cu8Se4Br12 | 34.237 | 9 | −147811.39048 | 4.4035 5.4125 | −0.767 | 0.0014 |
| Our DFT code | r2scan+rvv10 | 500 | Rb12Cu8Se4Br12 | 34.832 | 9 | −147811.39375 | 4.2353 5.2836 | −0.912 | 0.0009 |
| Our DFT code | r2scan+rvv10 | 500 | Rb12Cu8Se4Br12 | 34.560 | 9 | −147811.39540 | 4.3134 5.3423 | −0.833 | 0.0019 |
| Our DFT code | r2scan+rvv10 | 500 | Rb12Cu8Se4Br12 | 34.623 | 9 | −147811.39562 | 4.2950 5.3280 | −0.849 | 0.0017 |
| Our DFT code | r2scan+rvv10 | 500 | Rb12Cu8Se4Br12 | 33.379 | 9 | −147810.75539 | 4.7840 5.7239 | −0.918 | 0.0007 |
| Our DFT code | r2scan+rvv10 | 500 | Rb12Cu8Se4Br12 | 33.379 | 14 | −147810.75314 | 4.7017 5.7248 | −0.915 | 0.0011 |
| Our DFT code | r2scan+rvv10 | 500 | Rb12Cu8Se4Br12 | 31.781 | 9 | −147810.86410 | 5.1467 6.2975 | −0.827 | 0.0015 |
| Our DFT code | r2scan+rvv10 | 500 | Rb12Cu8Se4Br12 | 30.193 | 9 | −147811.51983 | 5.9838 6.4913 | −1.278 | 0.0004 |
| Our DFT code | r2scan+rvv10 | 500 | Rb12Cu8Se4Br12 | 30.193 | 14 | −147811.52090 | 5.9881 6.4860 | −1.278 | 0.0006 |
| Our DFT code | r2scan+rvv10 | 500 | Rb12Cu8Se4Br12 | 28.625 | 14 | −147811.77247 | 6.6106 7.0452 | −0.351 | 0.0012 |
| Our DFT code | r2scan+rvv10 | 500 | Rb12Cu8Se4Br12 | 28.176 | 14 | −147811.87902 | 6.8434 7.3004 | −0.012 | 0.0022 |
| Our DFT code | r2scan+rvv10 | 500 | Rb12Cu8Se4Br12 | 28.268 | 14 | −147811.88051 | 6.8043 7.2591 | −0.086 | 0.0014 |
| Our DFT code | r2scan+rvv10 | 500 | Rb12Cu8Se4Br12 | 28.262 | 14 | −147811.88083 | 6.8081 7.2617 | −0.081 | 0.0006 |
| Our DFT code | r2scan+rvv10 | 500 | Rb12Cu8Se4Br12 | 28.251 | 14 | −147811.88084 | 6.8117 7.2658 | −0.072 | 0.0010 |
| Our DFT code | r2scan+rvv10 | 500 | Rb12Cu8Se4Br12 | 34.501 | 9 | −147811.56668 | 4.3017 5.3394 | −0.801 | 0.0007 |
| Our DFT code | r2scan+rvv10 | 500 | Rb12Cu8Se4Br12 | 34.181 | 9 | −147811.21687 | 4.4518 5.4436 | −0.817 | 0.0011 |
| Our DFT code | r2scan+rvv10 | 500 | Rb12Cu8Se4Br12 | 34.181 | 14 | −147811.21600 | 4.3707 5.4438 | −0.815 | 0.0011 |
| Our DFT code | r2scan+rvv10 | 500 | Rb12Cu8Se4Br12 | 34.334 | 9 | −147811.21819 | 4.4095 5.4101 | −0.841 | 0.0011 |
| Our DFT code | r2scan+rvv10 | 500 | Rb12Cu8Se4Br12 | 34.545 | 9 | −147811.21896 | 4.3424 5.3574 | −0.874 | 0.0013 |
